# Phonons of BaSeO3 in DFT: Ba3Sr2PbSe6O18

Calculated with VASP (r²SCAN+rVV10) and phonopy.

## The displacements

| Run | Atom | Displacement (Å) | Energy above the undisplaced cell (meV) | Restoring force over displacement (eV/Å²) | Electronic steps |
| --- | --- | --- | --- | --- | --- |
| 1 | O 1 | 0.0000 0.0103 0.0172 | 2.77 | 12.028 | 10 |
| 2 | O 1 | 0.0000 −0.0103 0.0172 | 1.45 | 7.563 | 10 |
| 3 | O 1 | 0.0200 0.0000 0.0000 | 2.77 | 13.456 | 10 |
| 4 | O 9 | 0.0000 0.0103 0.0172 | 4.62 | 20.791 | 10 |
| 5 | O 9 | 0.0200 0.0000 0.0000 | 1.48 | 5.451 | 10 |
| 6 | Se 49 | 0.0000 0.0103 0.0172 | 7.39 | 37.356 | 10 |
| 7 | Se 49 | 0.0200 0.0000 0.0000 | 7.03 | 37.945 | 10 |
| 8 | Ba 65 | 0.0000 0.0103 0.0172 | 1.22 | 6.000 | 10 |
| 9 | Ba 65 | 0.0200 0.0000 0.0000 | 1.20 | 5.785 | 10 |
| 10 | O 1 | 0.0000 −0.0103 −0.0172 | 2.34 | 12.117 | 10 |
| 11 | O 1 | 0.0000 0.0103 −0.0172 | 1.90 | 7.787 | 10 |
| 12 | O 1 | −0.0200 0.0000 0.0000 | 2.98 | 13.942 | 10 |
| 13 | O 9 | 0.0000 −0.0103 −0.0172 | 4.37 | 22.785 | 10 |
| 14 | O 9 | −0.0200 0.0000 0.0000 | 0.87 | 5.671 | 10 |
| 15 | Se 49 | 0.0000 −0.0103 −0.0172 | 7.47 | 35.592 | 10 |
| 16 | Se 49 | −0.0200 0.0000 0.0000 | 7.95 | 36.347 | 10 |
| 17 | Ba 65 | 0.0000 −0.0103 −0.0172 | 1.47 | 6.019 | 10 |
| 18 | Ba 65 | −0.0200 0.0000 0.0000 | 1.25 | 5.824 | 10 |

## The run that the report quotes

```
DAV:   4    -0.111045383141E+04   -0.18280E-04   -0.50571E-02  1072   0.552E-01    0.448E-01
DAV:   5    -0.111045099443E+04    0.28370E-02   -0.11583E-02  1192   0.400E-01    0.181E-01
DAV:   6    -0.111045120446E+04   -0.21003E-03   -0.19818E-03  1112   0.118E-01    0.470E-02
DAV:   7    -0.111045129321E+04   -0.88749E-04   -0.27394E-04  1240   0.512E-02    0.269E-02
DAV:   8    -0.111045128968E+04    0.35312E-05   -0.27887E-05   944   0.189E-02    0.148E-02
DAV:   9    -0.111045128708E+04    0.26037E-05   -0.27504E-05   936   0.143E-02    0.471E-03
DAV:  10    -0.111045128862E+04   -0.15419E-05   -0.19274E-06   536   0.800E-03
   1 F= -.11104513E+04 E0= -.11104513E+04  d E =-.158624E-29
```

```
  FREE ENERGIE OF THE ION-ELECTRON SYSTEM (eV)
  ---------------------------------------------------
  free  energy   TOTEN  =     -1110.45128862 eV

  energy  without entropy=    -1110.45128862  energy(sigma->0) =    -1110.45128862
 POSITION                                       TOTAL-FORCE (eV/Angst)
 -----------------------------------------------------------------------------------
      2.09684      2.72539      4.88418         0.000978     -0.020769     -0.000557
      2.09684     -2.89869      9.57247         0.003006     -0.020704     -0.000130
      2.09684     -2.89869      4.88418         0.002650     -0.020705     -0.000589
      2.09684      2.72539      9.57247         0.001224     -0.020918     -0.000391
      2.09684      0.08665      4.88418         0.000978      0.020769     -0.000557
      2.09684      0.08665      0.19589         0.003006      0.020704     -0.000130
      2.09684      0.08665     14.26077         0.002650      0.020705     -0.000589
      2.09684      0.08665      9.57247         0.001224      0.020918     -0.000391
      7.27562      1.40602      8.71378         0.072398      0.000000     -0.029349
      7.27562      1.40602      4.02549        -0.007579     -0.000000     -0.021041
      7.27562     -4.21806      8.71378        -0.013288     -0.000000     -0.016227
      7.27562      1.40602     13.40207        -0.012730     -0.000000     -0.009480
      0.77976      1.40602      7.69525        -0.020594     -0.000000      0.010530
      0.77976      1.40602      3.00695        -0.017658     -0.000000      0.013216
      0.77976     -4.21806      7.69525        -0.017393      0.000000      0.013095
      0.77976      1.40602     12.38354        -0.017137      0.000000      0.013238
     10.89488      2.89869      9.18070        -0.007743      0.016556     -0.002722
     10.89488     -2.72539     13.86900        -0.008993      0.016633      0.003215
     10.89488     -2.72539      9.18070        -0.004601      0.021071      0.000059
     10.89488      2.89869     13.86900        -0.005004      0.021750      0.000812
      8.59270      0.08665      6.83655         0.314194     -0.212022     -0.001651
      8.59270      0.08665      2.14826         0.007593      0.017352     -0.000492
      8.59270      0.08665     16.21314         0.008124      0.015728     -0.000548
      8.59270      0.08665     11.52485         0.007830      0.016808      0.004143
     12.21195     -1.40602     15.74622         0.013732     -0.001544     -0.014457
     12.21195     -1.40602     11.05793         0.014509      0.000344     -0.015059
     12.21195     -1.40602      6.36963         0.013732      0.001544     -0.014457
     12.21195      4.21806     11.05793         0.014509     -0.000344     -0.015059
      8.59270      2.72539      6.83655         0.314194      0.212022     -0.001651
      8.59270     -2.89869     11.52485         0.007593     -0.017352     -0.000492
      8.59270     -2.89869      6.83655         0.008124     -0.015728     -0.000548
      8.59270      2.72539     11.52485         0.007830     -0.016808      0.004143
      5.71610     -1.40602     14.72769         0.018739      0.003553      0.010312
      5.71610     -1.40602     10.03940         0.016985     -0.002056      0.015734
      5.71610     -1.40602      5.35110         0.018739     -0.003553      0.010312
      5.71610      4.21806     10.03940         0.016985      0.002056      0.015734
     10.89488     -0.08665     18.55729        -0.004601     -0.021071      0.000059
     10.89488     -0.08665     13.86900        -0.005004     -0.021750      0.000812
     10.89488     -0.08665      9.18070        -0.007743     -0.016556     -0.002722
     10.89488     -0.08665      4.49241        -0.008993     -0.016633      0.003215
      4.39902      2.89869      7.22833        -0.006767      0.029177     -0.001025
      4.39902     -2.72539     11.91662        -0.005256      0.020609     -0.000944
      4.39902     -2.72539      7.22833        -0.006777      0.016446     -0.000339
      4.39902      2.89869     11.91662        -0.005125      0.021124      0.000672
      4.39902     -0.08665     16.60492        -0.006777     -0.016446     -0.000339
      4.39902     -0.08665     11.91662        -0.005125     -0.021124      0.000672
      4.39902     -0.08665      7.22833        -0.006767     -0.029177     -0.001025
      4.39902     -0.08665      2.54003        -0.005256     -0.020609     -0.000944
      7.55388      1.40602      7.02818        -0.731414      0.000000      0.034760
      7.53388     -4.21806     11.71648         0.022256     -0.000000      0.009429
      7.53388      1.40602     16.40477         0.019961     -0.000000      0.010557
      7.53388      1.40602     11.71648         0.022275     -0.000000     -0.001388
     11.95369      4.21806      9.37233        -0.024872      0.002983      0.009860
     11.95369     -1.40602     14.06063        -0.024898      0.003292      0.008986
     11.95369     -1.40602      9.37233        -0.024872     -0.002983      0.009860
     11.95369     -1.40602      4.68404        -0.024898     -0.003292      0.008986
      1.03803      1.40602      4.69255         0.031543     -0.000000     -0.007803
      1.03803     -4.21806      9.38084         0.029457     -0.000000     -0.007880
      1.03803      1.40602     14.06914         0.029813     -0.000000     -0.007829
      1.03803      1.40602      9.38084         0.031122     -0.000000     -0.005338
      5.45783      4.21806      7.03670        -0.027779     -0.018634     -0.005561
      5.45783     -1.40602     11.72499        -0.027825      0.000368     -0.009519
      5.45783     -1.40602      7.03670        -0.027779      0.018634     -0.005561
      5.45783     -1.40602      2.34840        -0.027825     -0.000368     -0.009519
     11.09502      1.40602      6.85753         0.047416      0.000000      0.007569
     11.09502     -4.21806     11.54582         0.002282     -0.000000      0.005331
     11.09502      1.40602     16.23411         0.003247     -0.000000      0.007761
     11.09502      1.40602     11.54582         0.000883      0.000000      0.007452
      4.59916      1.40602      4.86321         0.018975     -0.000000      0.009081
      4.59916     -4.21806      9.55150         0.001963      0.000000     -0.007995
      4.59916      1.40602     14.23980         0.002592     -0.000000     -0.006087
      4.59916      1.40602      9.55150         0.019441     -0.000000     -0.022607
      1.89670      4.21806      7.20736         0.003632     -0.000482     -0.006924
      1.89670     -1.40602     11.89565         0.001100      0.000036     -0.007279
      1.89670     -1.40602      7.20736         0.003632      0.000482     -0.006924
      1.89670     -1.40602      2.51906         0.001100     -0.000036     -0.007279
      8.39256      4.21806      9.20167        -0.009613      0.002800      0.019911
      8.39256     -1.40602     13.88997        -0.007960      0.008354     -0.005015
      8.39256     -1.40602      9.20167        -0.009613     -0.002800      0.019911
      8.39256     -1.40602      4.51338        -0.007960     -0.008354     -0.005015
 -----------------------------------------------------------------------------------
    total drift:                                0.000104     -0.000000      0.000123
```

## Frequencies at the wave vectors that the supercell holds, in THz

(0.250, 0.500, 0.000): 1.77 1.77 2.09 2.09 2.23 2.23 2.41 2.41 2.70 2.70 2.91 2.91 3.25 3.25 3.40 3.40 3.57 3.57 3.67 3.67 3.97 3.97 4.10 4.10 5.19 5.19 5.31 5.31 5.74 5.74 5.89 5.89 6.17 6.17 6.31 6.31 11.15 11.15 11.21 11.21 11.62 11.62 11.80 11.80 13.11 13.11 13.24 13.24 22.02 22.02 22.11 22.11 23.01 23.01 23.23 23.23 24.13 24.13 24.18 24.18

(0.500, 0.000, 0.000): 2.15 2.15 2.25 2.25 2.30 2.30 2.43 2.43 2.48 2.48 2.92 2.92 3.06 3.06 3.58 3.58 3.94 3.94 4.01 4.01 4.08 4.08 4.37 4.37 4.53 4.53 4.59 4.59 5.31 5.31 5.52 5.52 5.65 5.65 6.35 6.35 10.80 10.80 10.97 10.97 11.79 11.79 12.00 12.00 13.48 13.48 13.68 13.68 21.91 21.91 22.01 22.01 22.30 22.30 23.16 23.16 24.25 24.25 24.39 24.39

Further known sources of error: the phonons' missing dipole–dipole term.
